# A pull to the peak of the stress for S3: NaInAgHgO2

Its self-consistent runs, the preliminary ones and those for corrections included. Energies and band edges depend on the cutoff and k-points, and different programs and functionals share no zero
| Program | Functional | Cutoff (eV) | Cell | Å³/atom | k-points | Energy (eV) | Pressure (GPa) | Largest force (eV/Å) |
| --- | --- | --- | --- | --- | --- | --- | --- | --- |
| Our DFT code | r2scan+rvv10 | 500 | Na6Ag6Hg6In6O12 | 15.488 | 33 | −177979.97860 | −0.008 | 0.0032 |
| Our DFT code | r2scan+rvv10 | 500 | Na6Ag6Hg6In6O12 | 15.488 | 57 | −177979.98272 | −0.012 | 0.0255 |
| Our DFT code | r2scan+rvv10 | 500 | Na6Ag6Hg6In6O12 | 15.556 | 48 | −177979.98383 | −0.090 | 0.0007 |
| Our DFT code | r2scan+rvv10 | 500 | Na6Ag6Hg6In6O12 | 15.748 | 48 | −177979.96149 | −1.082 | 0.0007 |
| Our DFT code | r2scan+rvv10 | 500 | Na6Ag6Hg6In6O12 | 15.664 | 48 | −177979.97301 | −0.610 | 0.0016 |
| Our DFT code | r2scan+rvv10 | 500 | Na6Ag6Hg6In6O12 | 15.555 | 48 | −177979.97461 | −0.064 | 0.0009 |
| Our DFT code | r2scan+rvv10 | 500 | Na6Ag6Hg6In6O12 | 15.596 | 48 | −177979.98535 | −0.298 | 0.0007 |
| Our DFT code | r2scan+rvv10 | 500 | Na6Ag6Hg6In6O12 | 15.914 | 48 | −177979.80972 | −0.650 | 0.0008 |
| Our DFT code | r2scan+rvv10 | 500 | Na6Ag6Hg6In6O12 | 15.930 | 48 | −177979.81014 | −0.721 | 0.0011 |
| Our DFT code | r2scan+rvv10 | 500 | Na6Ag6Hg6In6O12 | 15.932 | 48 | −177979.81014 | −0.729 | 0.0012 |
| Our DFT code | r2scan+rvv10 | 500 | Na6Ag6Hg6In6O12 | 15.703 | 48 | −177979.94383 | −0.511 | 0.0023 |
| Our DFT code | r2scan+rvv10 | 500 | Na6Ag6Hg6In6O12 | 15.701 | 48 | −177979.94391 | −0.501 | 0.0007 |
| Our DFT code | r2scan+rvv10 | 500 | Na6Ag6Hg6In6O12 | 15.804 | 48 | −177979.88297 | −0.620 | 0.0013 |
| Our DFT code | r2scan+rvv10 | 500 | Na6Ag6Hg6In6O12 | 15.812 | 48 | −177979.88306 | −0.658 | 0.0011 |
| Our DFT code | r2scan+rvv10 | 500 | Na6Ag6Hg6In6O12 | 15.923 | 48 | −177979.80981 | −0.700 | 0.0013 |
| Our DFT code | r2scan+rvv10 | 500 | Na6Ag6Hg6In6O12 | 15.931 | 48 | −177979.81009 | −0.731 | 0.0010 |
| Our DFT code | r2scan+rvv10 | 500 | Na6Ag6Hg6In6O12 | 16.049 | 48 | −177979.73584 | −0.705 | 0.0019 |
| Our DFT code | r2scan+rvv10 | 500 | Na6Ag6Hg6In6O12 | 16.056 | 48 | −177979.73602 | −0.725 | 0.0002 |
| Our DFT code | r2scan+rvv10 | 500 | Na6Ag6Hg6In6O12 | 16.180 | 48 | −177979.65604 | −0.802 | 0.0014 |
| Our DFT code | r2scan+rvv10 | 500 | Na6Ag6Hg6In6O12 | 16.188 | 48 | −177979.65750 | −0.794 | 0.0005 |
| Our DFT code | r2scan+rvv10 | 500 | Na6Ag6Hg6In6O12 | 16.320 | 48 | −177979.57345 | −0.854 | 0.0006 |
| Our DFT code | r2scan+rvv10 | 500 | Na6Ag6Hg6In6O12 | 16.324 | 48 | −177979.57444 | −0.828 | 0.0012 |
| Our DFT code | r2scan+rvv10 | 500 | Na6Ag6Hg6In6O12 | 16.458 | 48 | −177979.49026 | −0.849 | 0.0021 |
| Our DFT code | r2scan+rvv10 | 500 | Na6Ag6Hg6In6O12 | 16.461 | 48 | −177979.49248 | −0.789 | 0.0011 |
| Our DFT code | r2scan+rvv10 | 500 | Na6Ag6Hg6In6O12 | 16.469 | 48 | −177979.49459 | −0.717 | 0.0007 |
| Our DFT code | r2scan+rvv10 | 500 | Na6Ag6Hg6In6O12 | 16.495 | 48 | −177979.51746 | −0.596 | 0.0009 |
| Our DFT code | r2scan+rvv10 | 500 | Na6Ag6Hg6In6O12 | 16.505 | 48 | −177979.58448 | −0.959 | 0.0003 |
| Our DFT code | r2scan+rvv10 | 500 | Na6Ag6Hg6In6O12 | 16.494 | 48 | −177979.60614 | −1.185 | 0.0016 |
| Our DFT code | r2scan+rvv10 | 500 | Na6Ag6Hg6In6O12 | 16.484 | 48 | −177979.60910 | −1.036 | 0.0018 |
| Our DFT code | r2scan+rvv10 | 500 | Na6Ag6Hg6In6O12 | 16.468 | 48 | −177979.61165 | −0.973 | 0.0007 |
| Our DFT code | r2scan+rvv10 | 500 | Na6Ag6Hg6In6O12 | 16.312 | 48 | −177979.62738 | −0.387 | 0.0013 |
| Our DFT code | r2scan+rvv10 | 500 | Na6Ag6Hg6In6O12 | 16.313 | 48 | −177979.62817 | −0.411 | 0.0012 |
| Our DFT code | r2scan+rvv10 | 500 | Na6Ag6Hg6In6O12 | 16.316 | 48 | −177979.62838 | −0.426 | 0.0008 |
| Our DFT code | r2scan+rvv10 | 500 | Na6Ag6Hg6In6O12 | 16.256 | 48 | −177979.61634 | −0.811 | 0.0011 |
| Our DFT code | r2scan+rvv10 | 500 | Na6Ag6Hg6In6O12 | 16.391 | 48 | −177979.53218 | −0.840 | 0.0005 |
| Our DFT code | r2scan+rvv10 | 500 | Na6Ag6Hg6In6O12 | 16.393 | 48 | −177979.53255 | −0.818 | 0.0010 |
